# A search under pressure: CeTm3Ga2

DFT here is VASP in r²SCAN+rVV10.

P1 at 10 GPa, as DFT relaxed it:
Cmcm; a 9.807, b 16.857, c 6.142, α 90.0, β 90.0, γ 90.0
Ce 8f 0.500 0.251 0.039
Tm 4c 0.500 0.921 0.750
Tm 8g 0.741 0.832 0.250
Tm 8e 0.760 0.000 0.000
Tm 4c 0.500 0.410 0.750
Ga 4c 0.500 0.917 0.250
Ga 8g 0.748 0.837 0.750
Ga 4c 0.500 0.421 0.250
Ce has 11 neighbours at 2.59–3.55 Å (uncounted ones from 3.34); Tm has 10 or 11 neighbours at 2.73–3.27 Å (uncounted ones from 3.15); Ga has 7 or 11 neighbours at 2.73–3.37 Å (uncounted ones from 3.29).

VASP's OSZICAR for P1 at 10 GPa, and the stress from its OUTCAR, to which the script adds a correction for the finite basis (the Pulay stress):
       N       E                     dE             d eps       ncg     rms          rms(c)
DAV:   1     0.283621645118E+04    0.28362E+04   -0.12150E+05 18592   0.215E+03
DAV:   2     0.720227308023E+02   -0.27642E+04   -0.26537E+04 18648   0.717E+02
DAV:   3    -0.573206356178E+03   -0.64523E+03   -0.60859E+03 27412   0.313E+02
DAV:   4    -0.678900080307E+03   -0.10569E+03   -0.97015E+02 30032   0.954E+01
DAV:   5    -0.687519105343E+03   -0.86190E+01   -0.82841E+01 29912   0.261E+01
DAV:   6    -0.688145851639E+03   -0.62675E+00   -0.61449E+00 34864   0.650E+00    0.113E+02
DAV:   7    -0.639730049087E+03    0.48416E+02   -0.30107E+01 26144   0.243E+01    0.864E+01
DAV:   8    -0.646974512736E+03   -0.72445E+01   -0.24001E+01 25864   0.182E+01    0.513E+01
DAV:   9    -0.641773975850E+03    0.52005E+01   -0.79954E+01 28288   0.354E+01    0.382E+01
DAV:  10    -0.642020361487E+03   -0.24639E+00   -0.20940E+01 30512   0.117E+01    0.188E+01
DAV:  11    -0.640194151900E+03    0.18262E+01   -0.23638E+00 28616   0.406E+00    0.140E+01
DAV:  12    -0.638908727395E+03    0.12854E+01   -0.11356E+00 31208   0.300E+00    0.109E+01
DAV:  13    -0.638732352592E+03    0.17637E+00   -0.19565E-01 27896   0.145E+00    0.986E+00
DAV:  14    -0.638723480641E+03    0.88720E-02   -0.10154E-01 28984   0.725E-01    0.821E+00
DAV:  15    -0.638769305170E+03   -0.45825E-01   -0.13957E+00 31136   0.392E+00    0.132E+01
DAV:  16    -0.638565933072E+03    0.20337E+00   -0.29438E-01 26758   0.174E+00    0.566E+00
DAV:  17    -0.638541593267E+03    0.24340E-01   -0.33146E-02 32464   0.464E-01    0.488E+00
DAV:  18    -0.638497104974E+03    0.44488E-01   -0.22031E-02 31166   0.494E-01    0.274E+00
DAV:  19    -0.638491644002E+03    0.54610E-02   -0.43249E-03 31032   0.189E-01    0.248E+00
DAV:  20    -0.638476785697E+03    0.14858E-01   -0.18934E-02 28106   0.481E-01    0.480E-01
DAV:  21    -0.638477219643E+03   -0.43395E-03   -0.62390E-03 29976   0.209E-01    0.609E-01
DAV:  22    -0.638477286616E+03   -0.66973E-04   -0.57074E-04 24612   0.722E-02    0.599E-01
DAV:  23    -0.638477186805E+03    0.99811E-04   -0.14030E-04 24688   0.329E-02    0.413E-01
DAV:  24    -0.638477054080E+03    0.13272E-03   -0.44171E-04 24810   0.695E-02    0.164E-01
DAV:  25    -0.638477077491E+03   -0.23410E-04   -0.15884E-04 23088   0.479E-02    0.250E-01
DAV:  26    -0.638477070316E+03    0.71748E-05   -0.10904E-05 15946   0.168E-02
   1 F= -.63847707E+03 E0= -.63842207E+03  d E =-.109991E+00  mag=    -0.0156
  in kB      94.50637    94.29373    93.86278     0.00000     0.00000     0.00000
  external pressure =       94.22 kB  Pullay stress =        0.00 kB

P2 at 10 GPa, as DFT relaxed it:
Aem2; a 6.111, b 9.833, c 16.908, α 90.0, β 90.0, γ 90.0
Ce 4c 0.713 0.250 0.003
Ce 4c 0.289 0.250 0.995
Tm 4c 0.547 0.250 0.832
Tm 4a 0.000 0.500 0.923
Tm 4b 0.500 0.500 0.587
Tm 8d 0.753 0.524 0.754
Tm 4c 0.969 0.750 0.164
Ga 4c 0.487 0.750 0.169
Ga 4c 0.021 0.250 0.833
Ga 4b 0.500 0.500 0.914
Ga 4a 0.000 0.500 0.589
Ce has 11 or 12 neighbours at 2.60–3.52 Å (uncounted ones from 3.35); Tm has 10 or 11 neighbours at 2.77–3.36 Å (uncounted ones from 3.12); Ga has 9 or 11 neighbours at 2.77–3.44 Å (uncounted ones from 3.45).

VASP's OSZICAR for P2 at 10 GPa, and the stress from its OUTCAR, to which the script adds a correction for the finite basis (the Pulay stress):
       N       E                     dE             d eps       ncg     rms          rms(c)
DAV:   1     0.282683555818E+04    0.28268E+04   -0.12134E+05 18592   0.215E+03
DAV:   2     0.677766648233E+02   -0.27591E+04   -0.26476E+04 18616   0.716E+02
DAV:   3    -0.573661096039E+03   -0.64144E+03   -0.60507E+03 27374   0.312E+02
DAV:   4    -0.679115675865E+03   -0.10545E+03   -0.97063E+02 29944   0.955E+01
DAV:   5    -0.687709407441E+03   -0.85937E+01   -0.82453E+01 29704   0.262E+01
DAV:   6    -0.688336608231E+03   -0.62720E+00   -0.61370E+00 34956   0.656E+00    0.113E+02
DAV:   7    -0.639556307898E+03    0.48780E+02   -0.30104E+01 26192   0.244E+01    0.858E+01
DAV:   8    -0.646642644066E+03   -0.70863E+01   -0.23836E+01 26288   0.183E+01    0.510E+01
DAV:   9    -0.641673857590E+03    0.49688E+01   -0.77043E+01 27240   0.347E+01    0.385E+01
DAV:  10    -0.641704809094E+03   -0.30952E-01   -0.21286E+01 30640   0.116E+01    0.186E+01
DAV:  11    -0.639966654555E+03    0.17382E+01   -0.23566E+00 29240   0.420E+00    0.134E+01
DAV:  12    -0.638703230383E+03    0.12634E+01   -0.12993E+00 32936   0.343E+00    0.102E+01
DAV:  13    -0.638662935600E+03    0.40295E-01   -0.18382E-01 26280   0.146E+00    0.103E+01
DAV:  14    -0.638715481604E+03   -0.52546E-01   -0.43508E-02 33408   0.565E-01    0.108E+01
DAV:  15    -0.638638083907E+03    0.77398E-01   -0.57652E-02 29664   0.675E-01    0.139E+01
DAV:  16    -0.639016690898E+03   -0.37861E+00   -0.23263E+00 27896   0.497E+00    0.222E+01
DAV:  17    -0.638746732981E+03    0.26996E+00   -0.59240E-01 28082   0.236E+00    0.176E+01
DAV:  18    -0.638628217734E+03    0.11852E+00   -0.77660E-02 27488   0.939E-01    0.160E+01
DAV:  19    -0.638619040713E+03    0.91770E-02   -0.11226E-02 27794   0.249E-01    0.150E+01
DAV:  20    -0.638561028832E+03    0.58012E-01   -0.15080E-02 31784   0.335E-01    0.116E+01
DAV:  21    -0.638484291962E+03    0.76737E-01   -0.34564E-02 30466   0.534E-01    0.695E+00
DAV:  22    -0.638401204473E+03    0.83087E-01   -0.16414E-01 30344   0.134E+00    0.304E+00
DAV:  23    -0.638403693283E+03   -0.24888E-02   -0.21328E-02 26616   0.353E-01    0.288E+00
DAV:  24    -0.638402546286E+03    0.11470E-02   -0.30044E-03 29376   0.149E-01    0.185E+00
DAV:  25    -0.638401953229E+03    0.59306E-03   -0.21007E-03 28520   0.111E-01    0.111E+00
DAV:  26    -0.638402194068E+03   -0.24084E-03   -0.10959E-03 26496   0.684E-02    0.579E-01
DAV:  27    -0.638401788566E+03    0.40550E-03   -0.99220E-04 25440   0.122E-01    0.397E-01
DAV:  28    -0.638401823333E+03   -0.34766E-04   -0.21694E-04 25360   0.566E-02    0.239E-01
DAV:  29    -0.638401822328E+03    0.10049E-05   -0.12986E-04 25032   0.294E-02    0.185E-01
DAV:  30    -0.638401843098E+03   -0.20770E-04   -0.18535E-05 17696   0.203E-02    0.189E-01
DAV:  31    -0.638401883586E+03   -0.40488E-04   -0.58005E-05 22248   0.272E-02    0.256E-01
DAV:  32    -0.638401820226E+03    0.63360E-04   -0.36754E-05 19984   0.237E-02    0.192E-01
DAV:  33    -0.638401787404E+03    0.32821E-04   -0.13128E-04 23936   0.354E-02    0.683E-02
DAV:  34    -0.638401784949E+03    0.24555E-05   -0.92393E-06 16464   0.129E-02
   1 F= -.63840178E+03 E0= -.63834492E+03  d E =-.113731E+00  mag=    -0.0806
  in kB      95.42155    96.72464    96.96849     0.00000     0.00000     0.00000
  external pressure =       96.37 kB  Pullay stress =        0.00 kB

S956 at 10 GPa, as DFT relaxed it:
P1; a 7.809, b 7.855, c 9.785, α 71.9, β 71.8, γ 65.0
Ce 0.477 0.537 0.748
Ce 0.755 0.747 0.627
Ce 0.002 0.946 0.545
Ce 0.067 0.713 0.799
Tm 0.242 0.263 0.873
Tm 0.955 0.264 0.198
Tm 0.544 0.209 0.061
Tm 0.760 0.734 0.121
Tm 0.018 0.984 0.981
Tm 0.453 0.800 0.438
Tm 0.028 0.726 0.310
Tm 0.238 0.256 0.377
Tm 0.484 0.508 0.252
Tm 0.935 0.293 0.687
Tm 0.561 0.210 0.560
Tm 0.465 0.790 0.935
Ga 0.203 0.532 0.077
Ga 0.301 0.953 0.183
Ga 0.692 0.048 0.310
Ga 0.790 0.467 0.425
Ga 0.214 0.518 0.552
Ga 0.296 0.990 0.683
Ga 0.698 0.039 0.824
Ga 0.799 0.449 0.945
Ce has 9 to 11 neighbours at 2.64–3.55 Å (uncounted ones from 3.26); Tm has 9 to 11 neighbours at 2.72–3.55 Å (uncounted ones from 3.13); Ga has 8 to 11 neighbours at 2.72–3.37 Å (uncounted ones from 3.30).

VASP's OSZICAR for S956 at 10 GPa, and the stress from its OUTCAR, to which the script adds a correction for the finite basis (the Pulay stress):
DAV:  22    -0.638441655098E+03   -0.54152E-01   -0.29230E-01 52515   0.220E+00    0.914E+00
DAV:  23    -0.638406562914E+03    0.35092E-01   -0.18282E-01 63000   0.162E+00    0.878E+00
DAV:  24    -0.638423215864E+03   -0.16653E-01   -0.37198E-02 57600   0.677E-01    0.843E+00
DAV:  25    -0.638444689292E+03   -0.21473E-01   -0.14694E-02 60165   0.387E-01    0.823E+00
DAV:  26    -0.638478128908E+03   -0.33440E-01   -0.17777E-02 58665   0.491E-01    0.778E+00
DAV:  27    -0.638517283217E+03   -0.39154E-01   -0.93803E-02 58380   0.109E+00    0.649E+00
DAV:  28    -0.638488503090E+03    0.28780E-01   -0.60108E-02 59550   0.830E-01    0.568E+00
DAV:  29    -0.638470384221E+03    0.18119E-01   -0.17965E-02 56190   0.499E-01    0.520E+00
DAV:  30    -0.638461261553E+03    0.91227E-02   -0.13524E-02 61890   0.333E-01    0.488E+00
DAV:  31    -0.638458873005E+03    0.23885E-02   -0.42273E-03 58875   0.194E-01    0.459E+00
DAV:  32    -0.638471130521E+03   -0.12258E-01   -0.61246E-03 52935   0.268E-01    0.417E+00
DAV:  33    -0.638472081839E+03   -0.95132E-03   -0.14583E-02 52800   0.372E-01    0.382E+00
DAV:  34    -0.638471090974E+03    0.99086E-03   -0.66775E-03 59205   0.275E-01    0.349E+00
DAV:  35    -0.638457692513E+03    0.13398E-01   -0.14056E-02 56085   0.372E-01    0.291E+00
DAV:  36    -0.638454949595E+03    0.27429E-02   -0.79813E-03 59775   0.263E-01    0.239E+00
DAV:  37    -0.638460803586E+03   -0.58540E-02   -0.36857E-03 56910   0.228E-01    0.235E+00
DAV:  38    -0.638460260417E+03    0.54317E-03   -0.13035E-03 51555   0.103E-01    0.217E+00
DAV:  39    -0.638463308353E+03   -0.30479E-02   -0.15310E-03 54180   0.121E-01    0.198E+00
DAV:  40    -0.638464374945E+03   -0.10666E-02   -0.51708E-04 54870   0.574E-02    0.194E+00
DAV:  41    -0.638464246669E+03    0.12828E-03   -0.31682E-03 51885   0.159E-01    0.166E+00
DAV:  42    -0.638465366788E+03   -0.11201E-02   -0.10916E-02 55980   0.256E-01    0.113E+00
DAV:  43    -0.638466047345E+03   -0.68056E-03   -0.27772E-03 59670   0.134E-01    0.888E-01
DAV:  44    -0.638466116734E+03   -0.69390E-04   -0.26622E-04 46875   0.457E-02    0.859E-01
DAV:  45    -0.638466144280E+03   -0.27545E-04   -0.36519E-05 42075   0.174E-02    0.874E-01
DAV:  46    -0.638465753192E+03    0.39109E-03   -0.15594E-04 48585   0.308E-02    0.907E-01
DAV:  47    -0.638467964383E+03   -0.22112E-02   -0.50998E-03 51150   0.170E-01    0.686E-01
DAV:  48    -0.638468782792E+03   -0.81841E-03   -0.78358E-04 52860   0.882E-02    0.763E-01
DAV:  49    -0.638468670327E+03    0.11246E-03   -0.21425E-03 53160   0.132E-01    0.664E-01
DAV:  50    -0.638469531086E+03   -0.86076E-03   -0.14034E-03 55065   0.878E-02    0.614E-01
DAV:  51    -0.638470274278E+03   -0.74319E-03   -0.71705E-04 50805   0.621E-02    0.568E-01
DAV:  52    -0.638470952504E+03   -0.67823E-03   -0.12966E-03 51420   0.846E-02    0.589E-01
DAV:  53    -0.638471390289E+03   -0.43779E-03   -0.38278E-04 51465   0.459E-02    0.583E-01
DAV:  54    -0.638471433057E+03   -0.42768E-04   -0.42531E-05 38955   0.185E-02    0.572E-01
DAV:  55    -0.638471286477E+03    0.14658E-03   -0.23437E-05 29100   0.164E-02    0.566E-01
DAV:  56    -0.638471044025E+03    0.24245E-03   -0.12984E-04 47385   0.295E-02    0.566E-01
DAV:  57    -0.638472475191E+03   -0.14312E-02   -0.24569E-03 49170   0.117E-01    0.624E-01
DAV:  58    -0.638473495121E+03   -0.10199E-02   -0.11019E-03 53595   0.713E-02    0.732E-01
DAV:  59    -0.638473392912E+03    0.10221E-03   -0.88842E-05 45570   0.314E-02    0.735E-01
DAV:  60    -0.638473405754E+03   -0.12842E-04   -0.34873E-05 44595   0.222E-02    0.773E-01
DAV:  61    -0.638473614884E+03   -0.20913E-03   -0.15605E-04 49260   0.416E-02    0.786E-01
DAV:  62    -0.638473585657E+03    0.29227E-04   -0.17665E-03 50880   0.106E-01    0.666E-01
DAV:  63    -0.638474185004E+03   -0.59935E-03   -0.47948E-04 54015   0.583E-02    0.678E-01
DAV:  64    -0.638474117435E+03    0.67569E-04   -0.34846E-05 43290   0.192E-02    0.669E-01
DAV:  65    -0.638474343042E+03   -0.22561E-03   -0.96039E-05 46950   0.251E-02    0.688E-01
DAV:  66    -0.638474831518E+03   -0.48848E-03   -0.35254E-04 47625   0.427E-02    0.654E-01
DAV:  67    -0.638475186097E+03   -0.35458E-03   -0.28480E-04 50880   0.436E-02    0.629E-01
DAV:  68    -0.638475376481E+03   -0.19038E-03   -0.85875E-05 47595   0.223E-02    0.640E-01
DAV:  69    -0.638475439399E+03   -0.62918E-04   -0.31906E-05 41100   0.162E-02    0.616E-01
DAV:  70    -0.638476475612E+03   -0.10362E-02   -0.17014E-03 51030   0.903E-02    0.607E-01
DAV:  71    -0.638476404831E+03    0.70781E-04   -0.12756E-04 46845   0.343E-02    0.599E-01
DAV:  72    -0.638477228574E+03   -0.82374E-03   -0.25024E-03 52095   0.122E-01    0.554E-01
DAV:  73    -0.638477232666E+03   -0.40921E-05   -0.19927E-04 46605   0.385E-02    0.546E-01
DAV:  74    -0.638477087913E+03    0.14475E-03   -0.36411E-05 43860   0.174E-02    0.541E-01
DAV:  75    -0.638477105706E+03   -0.17793E-04   -0.34504E-06 23475   0.824E-03    0.541E-01
DAV:  76    -0.638477063169E+03    0.42536E-04   -0.54267E-06 22920   0.781E-03    0.544E-01
DAV:  77    -0.638477263498E+03   -0.20033E-03   -0.26000E-04 52605   0.481E-02    0.558E-01
DAV:  78    -0.638477138366E+03    0.12513E-03   -0.64600E-05 45540   0.265E-02    0.523E-01
DAV:  79    -0.638477286940E+03   -0.14857E-03   -0.78087E-05 49335   0.291E-02    0.537E-01
DAV:  80    -0.638477290801E+03   -0.38610E-05   -0.91445E-06 27675   0.103E-02
   1 F= -.63847729E+03 E0= -.63842527E+03  d E =-.104047E+00  mag=     4.5346
  in kB     100.59771   100.55136   100.49762     0.35513     0.37986    -0.23955
  external pressure =      100.55 kB  Pullay stress =        0.00 kB

Ce at 10 GPa, as DFT relaxed it:
Fm-3m; a 4.411, b 4.411, c 4.411, α 90.0, β 90.0, γ 90.0
Ce 4b 0.500 0.000 0.000
Ce has 12 neighbours at 3.12 Å.

VASP's OSZICAR for Ce at 10 GPa, and the stress from its OUTCAR, to which the script adds a correction for the finite basis (the Pulay stress):
       N       E                     dE             d eps       ncg     rms          rms(c)
DAV:   1    -0.305660570224E+02   -0.30566E+02   -0.36691E-01  6776   0.437E+00    0.284E+00
DAV:   2    -0.305225368593E+02    0.43520E-01   -0.39231E-02  5912   0.188E+00    0.914E-01
DAV:   3    -0.305223266470E+02    0.21021E-03   -0.42615E-03  5912   0.453E-01    0.645E-01
DAV:   4    -0.305227767768E+02   -0.45013E-03   -0.47035E-04  5352   0.111E-01    0.191E-01
DAV:   5    -0.305229037850E+02   -0.12701E-03   -0.92656E-05  5232   0.501E-02    0.412E-02
DAV:   6    -0.305229241057E+02   -0.20321E-04   -0.95719E-06  5640   0.172E-02    0.212E-02
DAV:   7    -0.305229267885E+02   -0.26828E-05   -0.76345E-06  4448   0.137E-02    0.367E-03
DAV:   8    -0.305229265114E+02    0.27713E-06   -0.23312E-07  4336   0.314E-03
   1 F= -.30522927E+02 E0= -.30519726E+02  d E =-.640047E-02
  in kB      95.28890    95.28890    95.28890     0.00000     0.00000     0.00000
  external pressure =       95.29 kB  Pullay stress =        0.00 kB
